# Powder patterns and thermal motion: RbVPo3, polymorph S1

DFT here is VASP in r²SCAN+rVV10. “The potential” is a learned interatomic potential.

The nominal charges in RbVPo3 are Rb +1, V +5 and Po -2.

Conventional cell of polymorph S1 in DFT, without thermal expansion
| Space group | a (Å) | b | c | α (°) | β | γ |
| --- | --- | --- | --- | --- | --- | --- |
| P-1 | 6.494 | 7.726 | 8.099 | 70.5 | 81.3 | 76.3 |

Its highest X-ray peaks from 2θ = 3.1° to 70°, simulated for a wavelength of 1.5406 Å and lines 0.12° wide, each given by the reflection that adds the most at its top, and how far PET-MAD's own cell would shift that
| h k l | d (Å) | 2θ (°) | Peak's height (highest = 100) | Shift in 2θ (°) |
| --- | --- | --- | --- | --- |
| 1 1 1 | 5.094 | 17.40 | 40 | −0.38 |
| 1 2 1 | 3.601 | 24.70 | 42 | −0.12 |
| 1 0 2 | 3.376 | 26.38 | 100 | −0.63 |
| 2 1 0 | 3.117 | 28.62 | 52 | −1.01 |
| −1 1 2 | 3.062 | 29.14 | 53 | 0.35 |
| 2 −1 0 | 2.686 | 33.33 | 55 | −1.56 |

Mean square displacements in S1 at 300 K, in PET-MAD (Å²)
| V | Rb | Po |
| --- | --- | --- |
| 0.0171 | 0.0464 | 0.0222 |

Limits and warnings
Texture, absorption, anomalous scattering and diffuse scattering are left out.
No thermal expansion could be calculated for S1, so its cell is the static one, and a warm sample's lines would shift.
As relaxed in the potential, S1 has only the symmetry P1 within the tolerance used, so tensors' entries that DFT's P-1 forbids, and small differences between its equal sites, shouldn't be trusted. This potential isn't exactly invariant under rotation, so that need not be a real distortion.
For Rb in S1 49% of the rms force isn't harmonic at 600 K, so that element's motion is rough from there.
No separate long-range electric term is added to the phonons, so the splitting of longitudinal from transverse optical modes is missing at Γ and rough near it.
No neutron scattering length is tabulated for Po in pymatgen, so there is no neutron pattern.

Potential
The potential here is PET-MAD (pet-mad-s v1.6.0), an open one that learned r²SCAN and covers these elements. It has no spin–orbit coupling, and no bar covers that. Po is given a mass of 208.98, and the heat and damage of radioactive decay are left out.


DFT did not finish relaxing S1, so its peaks' angles, and their shifts in PET-MAD's cell, are for a cell that isn't at DFT's
  minimum.